# A pull to the peak of the stress for S52: Sn5PbCO4

Its self-consistent runs, the preliminary ones and those for corrections included. Energies and band edges depend on the cutoff and k-points, and different programs and functionals share no zero
| Program | Functional | Cutoff (eV) | Cell | Å³/atom | k-points | Energy (eV) | Pressure (GPa) | Largest force (eV/Å) |
| --- | --- | --- | --- | --- | --- | --- | --- | --- |
| Our DFT code | r2scan+rvv10 | 500 | Pb4Sn20C4O16 | 21.281 | 26 | −178495.96953 | −0.000 | 0.0083 |
| Our DFT code | r2scan+rvv10 | 500 | Pb4Sn20C4O16 | 21.280 | 26 | −178495.96962 | −0.001 | 0.0019 |
| Our DFT code | r2scan+rvv10 | 500 | Pb4Sn20C4O16 | 21.320 | 55 | −178495.91208 | 0.003 | 0.0088 |
| Our DFT code | r2scan+rvv10 | 500 | Pb4Sn20C4O16 | 21.413 | 42 | −178495.91820 | −0.030 | 0.0014 |
| Our DFT code | r2scan+rvv10 | 500 | Pb4Sn20C4O16 | 21.628 | 42 | −178495.91706 | −0.264 | 0.0026 |
| Our DFT code | r2scan+rvv10 | 500 | Pb4Sn20C4O16 | 21.628 | 42 | −178495.90025 | −0.286 | 0.0022 |
| Our DFT code | r2scan+rvv10 | 500 | Pb4Sn20C4O16 | 21.412 | 42 | −178495.90587 | 0.034 | 0.0012 |
| Our DFT code | r2scan+rvv10 | 500 | Pb4Sn20C4O16 | 21.412 | 42 | −178495.91285 | 0.015 | 0.0014 |
| Our DFT code | r2scan+rvv10 | 500 | Pb4Sn20C4O16 | 21.412 | 42 | −178495.91424 | −0.054 | 0.0012 |
| Our DFT code | r2scan+rvv10 | 500 | Pb4Sn20C4O16 | 21.477 | 42 | −178495.92189 | −0.099 | 0.0008 |
| Our DFT code | r2scan+rvv10 | 500 | Pb4Sn20C4O16 | 21.487 | 42 | −178495.92187 | −0.108 | 0.0014 |
| Our DFT code | r2scan+rvv10 | 500 | Pb4Sn20C4O16 | 21.485 | 42 | −178495.92189 | −0.107 | 0.0009 |
| Our DFT code | r2scan+rvv10 | 500 | Pb4Sn20C4O16 | 21.970 | 42 | −178495.77765 | −0.311 | 0.0016 |
| Our DFT code | r2scan+rvv10 | 500 | Pb4Sn20C4O16 | 21.930 | 42 | −178495.80840 | −0.281 | 0.0012 |
| Our DFT code | r2scan+rvv10 | 500 | Pb4Sn20C4O16 | 21.952 | 42 | −178495.80866 | −0.295 | 0.0015 |
| Our DFT code | r2scan+rvv10 | 500 | Pb4Sn20C4O16 | 21.648 | 42 | −178495.89250 | −0.206 | 0.0021 |
| Our DFT code | r2scan+rvv10 | 500 | Pb4Sn20C4O16 | 21.622 | 42 | −178495.89582 | −0.186 | 0.0006 |
| Our DFT code | r2scan+rvv10 | 500 | Pb4Sn20C4O16 | 21.626 | 42 | −178495.89583 | −0.187 | 0.0020 |
| Our DFT code | r2scan+rvv10 | 500 | Pb4Sn20C4O16 | 21.765 | 42 | −178495.85682 | −0.241 | 0.0015 |
| Our DFT code | r2scan+rvv10 | 500 | Pb4Sn20C4O16 | 21.780 | 42 | −178495.85692 | −0.253 | 0.0019 |
| Our DFT code | r2scan+rvv10 | 500 | Pb4Sn20C4O16 | 21.935 | 42 | −178495.80849 | −0.281 | 0.0013 |
| Our DFT code | r2scan+rvv10 | 500 | Pb4Sn20C4O16 | 21.952 | 42 | −178495.80867 | −0.295 | 0.0021 |
| Our DFT code | r2scan+rvv10 | 500 | Pb4Sn20C4O16 | 22.123 | 42 | −178495.75497 | −0.312 | 0.0014 |
| Our DFT code | r2scan+rvv10 | 500 | Pb4Sn20C4O16 | 22.129 | 42 | −178495.75514 | −0.319 | 0.0016 |
| Our DFT code | r2scan+rvv10 | 500 | Pb4Sn20C4O16 | 22.306 | 42 | −178495.69800 | −0.345 | 0.0022 |
| Our DFT code | r2scan+rvv10 | 500 | Pb4Sn20C4O16 | 22.297 | 42 | −178495.69811 | −0.339 | 0.0011 |
| Our DFT code | r2scan+rvv10 | 500 | Pb4Sn20C4O16 | 22.464 | 42 | −178495.63794 | −0.362 | 0.0016 |
| Our DFT code | r2scan+rvv10 | 500 | Pb4Sn20C4O16 | 22.629 | 42 | −178495.57506 | −0.385 | 0.0008 |
| Our DFT code | r2scan+rvv10 | 500 | Pb4Sn20C4O16 | 22.608 | 42 | −178495.57545 | −0.370 | 0.0010 |
| Our DFT code | r2scan+rvv10 | 500 | Pb4Sn20C4O16 | 22.604 | 42 | −178495.57556 | −0.369 | 0.0026 |
| Our DFT code | r2scan+rvv10 | 500 | Pb4Sn20C4O16 | 22.742 | 42 | −178495.51168 | −0.374 | 0.0018 |
| Our DFT code | r2scan+rvv10 | 500 | Pb4Sn20C4O16 | 22.878 | 42 | −178495.44771 | −0.376 | 0.0010 |
| Our DFT code | r2scan+rvv10 | 500 | Pb4Sn20C4O16 | 22.874 | 42 | −178495.44830 | −0.376 | 0.0014 |
| Our DFT code | r2scan+rvv10 | 500 | Pb4Sn20C4O16 | 22.860 | 42 | −178495.44860 | −0.368 | 0.0017 |
